# More states and competing phases in DFT: Zn3BP3O12

DFT here is VASP in r²SCAN+rVV10.

ZnP2, as DFT relaxed it:
P21/c; a 8.729, b 7.261, c 7.548, α 90.0, β 102.5, γ 90.0
Zn 4e 0.892 0.405 0.724
Zn 4e 0.582 0.753 0.894
P 4e 0.575 0.243 0.895
P 4e 0.743 0.016 0.927
P 4e 0.876 0.425 0.216
P 4e 0.735 0.020 0.441
Zn has 4 neighbours at 2.32–2.41 Å; P has 4 neighbours at 2.18–2.41 Å.

The relaxation of ZnP2 on the coarser k-mesh, printed by the script:
step   energy/eV  volume/Å³  force/(eV/Å)  pressure/GPa  cycles
   1  -216.82729    471.055        0.1765        -0.721       9
   2  -216.81852    461.696        0.1803         0.851      14
   3  -216.85655    467.088         0.021         0.137      14

VASP's OSZICAR for ZnP2, on the final 3×3×3 k-mesh:
       N       E                     dE             d eps       ncg     rms          rms(c)
DAV:   1    -0.217328360458E+03   -0.21733E+03   -0.67949E+00  4160   0.311E+01    0.436E+00
DAV:   2    -0.217223824090E+03    0.10454E+00   -0.11294E+00  3736   0.325E+01    0.292E+00
DAV:   3    -0.217254596830E+03   -0.30773E-01   -0.28300E-01  4056   0.135E+01    0.189E+00
DAV:   4    -0.217256514236E+03   -0.19174E-02   -0.71146E-02  3520   0.120E+01    0.238E-01
DAV:   5    -0.217256421851E+03    0.92385E-04   -0.25040E-02  3688   0.470E+00    0.757E-02
DAV:   6    -0.217257442971E+03   -0.10211E-02   -0.12903E-02  3840   0.184E+00    0.940E-02
DAV:   7    -0.217257480042E+03   -0.37071E-04   -0.22928E-03  3712   0.104E+00    0.421E-02
DAV:   8    -0.217257507903E+03   -0.27861E-04   -0.40727E-04  3552   0.596E-01    0.184E-02
DAV:   9    -0.217257556868E+03   -0.48965E-04   -0.95635E-05  3528   0.204E-01    0.144E-02
DAV:  10    -0.217257562270E+03   -0.54026E-05   -0.15949E-05  2024   0.121E-01
   1 F= -.21725756E+03 E0= -.21725756E+03  d E =-.102298E-12

Zn4B6O13, as DFT relaxed it:
I-43m; a 7.451, b 7.451, c 7.451, α 90.0, β 90.0, γ 90.0
Zn 8c 0.348 0.348 0.348
B 12d 0.250 0.000 0.500
O 24g 0.140 0.585 0.140
O 2a 0.000 0.000 0.000
Zn has 4 O at 1.96–1.97 Å; B has 4 O at 1.47 Å.

The relaxation of Zn4B6O13 on the coarser k-mesh, printed by the script:
step   energy/eV  volume/Å³  force/(eV/Å)  pressure/GPa  cycles
   1   -206.4639    207.486        0.1494        -0.565      10
   2  -206.46935    206.861        0.0057         0.063      12

VASP's OSZICAR for Zn4B6O13, on the final 5×5×5 k-mesh:
       N       E                     dE             d eps       ncg     rms          rms(c)
DAV:   1    -0.206535567758E+03   -0.20654E+03   -0.45704E+00  3032   0.200E+01    0.203E+00
DAV:   2    -0.206467466591E+03    0.68101E-01   -0.54660E-01  3248   0.193E+01    0.845E-01
DAV:   3    -0.206468817741E+03   -0.13512E-02   -0.58917E-02  3704   0.431E+00    0.435E-01
DAV:   4    -0.206470060045E+03   -0.12423E-02   -0.82621E-03  3480   0.848E-01    0.197E-01
DAV:   5    -0.206470188268E+03   -0.12822E-03   -0.17784E-03  3736   0.633E-01    0.517E-02
DAV:   6    -0.206470116770E+03    0.71498E-04   -0.22319E-04  3592   0.201E-01    0.163E-02
DAV:   7    -0.206470121645E+03   -0.48752E-05   -0.48571E-05  2872   0.534E-02
   1 F= -.20647012E+03 E0= -.20647012E+03  d E =-.235770E-22
